# A comparison of methods: K2Ti3Al4SN8

The nominal charges in K2Ti3Al4SN8 are K +1, Ti +4, Al +3, S -2 and N -3.

VASP's OUTCAR for polymorph F3, relaxed in r2SCAN+D3(BJ)
  FREE ENERGIE OF THE ION-ELECTRON SYSTEM (eV)
  ---------------------------------------------------
  free  energy   TOTEN  =      -400.27593011 eV
  energy  without entropy=     -400.26384543  energy(sigma->0) =     -400.26988777
 Edisp (eV)   -4.89628
  in kB      -5.19459    -6.77171    -6.35083     0.00190    -0.17039    -0.00964
  external pressure =       -6.11 kB  Pullay stress =        0.00 kB
 VOLUME and BASIS-vectors are now :
 -----------------------------------------------------------------------------
  energy-cutoff  :      600.00
  volume of cell :      492.35
      direct lattice vectors                 reciprocal lattice vectors
     3.134580703 -0.000203151  0.000095065     0.319021429  0.000016198  0.016715112
    -0.000395515  5.254655326  0.002456535     0.000012104  0.190303895  0.007583755
    -1.566078522 -1.191080605 29.891028610    -0.000001016 -0.000015640  0.033454178
  length of vectors
     3.134580711  5.254655915 29.955715086     0.319459023  0.190454945  0.033454181

VASP's OUTCAR for polymorph F3, relaxed in r2SCAN+D4
  FREE ENERGIE OF THE ION-ELECTRON SYSTEM (eV)
  ---------------------------------------------------
  free  energy   TOTEN  =      -398.75175025 eV
  energy  without entropy=     -398.73935902  energy(sigma->0) =     -398.74555463
  Edisp (eV):   -3.36568
  in kB      -5.34358    -5.30028    -4.91512     0.01213     0.03812    -0.04064
  external pressure =       -5.19 kB  Pullay stress =        0.00 kB
 VOLUME and BASIS-vectors are now :
 -----------------------------------------------------------------------------
  energy-cutoff  :      600.00
  volume of cell :      494.51
      direct lattice vectors                 reciprocal lattice vectors
     3.138949707 -0.000092663  0.000087635     0.318577433  0.000009937  0.016680607
    -0.000210370  5.259221882  0.000884694     0.000005400  0.190140914  0.007624614
    -1.568376080 -1.201129756 29.954615847    -0.000000932 -0.000005616  0.033383563
  length of vectors
     3.138949709  5.259221961 30.019685654     0.319013829  0.190293725  0.033383563

VASP's OUTCAR for polymorph F3, relaxed in r2SCAN+rVV10
  FREE ENERGIE OF THE ION-ELECTRON SYSTEM (eV)
  ---------------------------------------------------
  free  energy   TOTEN  =      -389.72842275 eV
  energy  without entropy=     -389.71623620  energy(sigma->0) =     -389.72232947
  in kB      -4.54001    -5.15170    -5.09130     0.00132    -0.11131     0.04543
  external pressure =       -4.93 kB  Pullay stress =        0.00 kB
 VOLUME and BASIS-vectors are now :
 -----------------------------------------------------------------------------
  energy-cutoff  :      600.00
  volume of cell :      495.31
      direct lattice vectors                 reciprocal lattice vectors
     3.140204919 -0.000379942  0.000065068     0.318450896 -0.000038219 -0.016678453
     0.000582475  5.264238986 -0.000941673     0.000023143  0.189959603 -0.007688525
     1.569401945  1.212534036 29.962678148    -0.000000691  0.000005970  0.033374648
  length of vectors
     3.140204942  5.264239102 30.028242424     0.318887356  0.190115135  0.033374649

VASP's OUTCAR for polymorph F2, relaxed in r2SCAN+D3(BJ)
  FREE ENERGIE OF THE ION-ELECTRON SYSTEM (eV)
  ---------------------------------------------------
  free  energy   TOTEN  =      -400.26806028 eV
  energy  without entropy=     -400.25728475  energy(sigma->0) =     -400.26267251
 Edisp (eV)   -4.89646
  in kB      -4.35388    -5.06626    -5.34357     0.05235    -0.05342    -0.14907
  external pressure =       -4.92 kB  Pullay stress =        0.00 kB
 VOLUME and BASIS-vectors are now :
 -----------------------------------------------------------------------------
  energy-cutoff  :      600.00
  volume of cell :      492.37
      direct lattice vectors                 reciprocal lattice vectors
     3.134468936 -0.000231704  0.000110623     0.319032755  0.000421468  0.016602714
    -0.007101342  5.254484680  0.003069433     0.000013823  0.190309591  0.006928375
    -1.554284183 -1.088212599 29.894281416    -0.000001182 -0.000019542  0.033450441
  length of vectors
     3.134468947  5.254490375 29.954433184     0.319464750  0.190435667  0.033450447

VASP's OUTCAR for polymorph F2, relaxed in r2SCAN+D4
  FREE ENERGIE OF THE ION-ELECTRON SYSTEM (eV)
  ---------------------------------------------------
  free  energy   TOTEN  =      -398.75522240 eV
  energy  without entropy=     -398.74638672  energy(sigma->0) =     -398.75080456
  Edisp (eV):   -3.36468
  in kB      -4.72292    -4.86875    -3.92647     0.08506    -0.01705    -0.34851
  external pressure =       -4.51 kB  Pullay stress =        0.00 kB
 VOLUME and BASIS-vectors are now :
 -----------------------------------------------------------------------------
  energy-cutoff  :      600.00
  volume of cell :      494.96
      direct lattice vectors                 reciprocal lattice vectors
     3.139885796 -0.001644689  0.001435019     0.318475720  0.000614737  0.016460946
    -0.010147921  5.259242776 -0.000071806     0.000096435  0.190141722  0.006919975
    -1.547088107 -1.090037389 29.972766014    -0.000015248  0.000000426  0.033362849
  length of vectors
     3.139886555  5.259252567 30.032455205     0.318901434  0.190267626  0.033362853

VASP's OUTCAR for polymorph F2, relaxed in r2SCAN+rVV10
  FREE ENERGIE OF THE ION-ELECTRON SYSTEM (eV)
  ---------------------------------------------------
  free  energy   TOTEN  =      -389.72928997 eV
  energy  without entropy=     -389.71824825  energy(sigma->0) =     -389.72376911
  in kB      -4.41809    -4.85647    -4.79400    -0.04402    -0.13107    -0.27369
  external pressure =       -4.69 kB  Pullay stress =        0.00 kB
 VOLUME and BASIS-vectors are now :
 -----------------------------------------------------------------------------
  energy-cutoff  :      600.00
  volume of cell :      495.10
      direct lattice vectors                 reciprocal lattice vectors
     3.140562660  0.000918808  0.001841867     0.318424119 -0.000314726 -0.016618325
     0.005186000  5.263585753 -0.000315228    -0.000051454  0.189984185 -0.007038073
     1.564227108  1.109982003 29.951171307    -0.000019582  0.000002019  0.033388624
  length of vectors
     3.140563334  5.263588318 30.012522872     0.318857629  0.190114512  0.033388630

VASP's OUTCAR for polymorph S251, relaxed in r2SCAN+D3(BJ)
  FREE ENERGIE OF THE ION-ELECTRON SYSTEM (eV)
  ---------------------------------------------------
  free  energy   TOTEN  =      -398.87772521 eV
  energy  without entropy=     -398.87772521  energy(sigma->0) =     -398.87772521
 Edisp (eV)   -4.98064
  in kB      -5.90471    -6.02672    -5.62788     0.00000     0.00000    -0.01216
  external pressure =       -5.85 kB  Pullay stress =        0.00 kB
 VOLUME and BASIS-vectors are now :
 -----------------------------------------------------------------------------
  energy-cutoff  :      600.00
  volume of cell :      495.22
      direct lattice vectors                 reciprocal lattice vectors
     0.000000000 -5.968641463  0.000000000    -0.095937766 -0.167542314 -0.009363639
    -5.211758426  2.984320731  0.000476172    -0.191875531 -0.000000000 -0.018727277
     1.553808959  0.000000000-15.919982023    -0.000005739 -0.000000000 -0.062814701
  length of vectors
     5.968641463  6.005713641 15.995629087     0.193292937  0.192787267  0.062814702

VASP's OUTCAR for polymorph S251, relaxed in r2SCAN+D4
  FREE ENERGIE OF THE ION-ELECTRON SYSTEM (eV)
  ---------------------------------------------------
  free  energy   TOTEN  =      -397.29841362 eV
  energy  without entropy=     -397.29841362  energy(sigma->0) =     -397.29841362
  Edisp (eV):   -3.38743
  in kB      -5.25684    -5.46828    -4.34416     0.00000     0.00000     0.02379
  external pressure =       -5.02 kB  Pullay stress =        0.00 kB
 VOLUME and BASIS-vectors are now :
 -----------------------------------------------------------------------------
  energy-cutoff  :      600.00
  volume of cell :      497.76
      direct lattice vectors                 reciprocal lattice vectors
     0.000000000 -5.974099039  0.000000000    -0.095788495 -0.167389257 -0.009314864
    -5.219753539  2.987049519 -0.000822528    -0.191576991 -0.000000000 -0.018629727
     1.552221384  0.000000000-15.962117871     0.000009872 -0.000000000 -0.062647368
  length of vectors
     5.974099039  6.014008024 16.037412452     0.193083831  0.192480675  0.062647369

VASP's OUTCAR for polymorph S251, relaxed in r2SCAN+rVV10
  FREE ENERGIE OF THE ION-ELECTRON SYSTEM (eV)
  ---------------------------------------------------
  free  energy   TOTEN  =      -388.33707675 eV
  energy  without entropy=     -388.33707675  energy(sigma->0) =     -388.33707675
  in kB      -5.24038    -5.44582    -4.94974     0.00000     0.00000     0.04005
  external pressure =       -5.21 kB  Pullay stress =        0.00 kB
 VOLUME and BASIS-vectors are now :
 -----------------------------------------------------------------------------
  energy-cutoff  :      600.00
  volume of cell :      498.02
      direct lattice vectors                 reciprocal lattice vectors
    -0.000000000 -5.978475334 -0.000000000    -0.095761332 -0.167266727 -0.009411783
    -5.220896775  2.989237667 -0.004247015    -0.191522663  0.000000000 -0.018823566
     1.568054798 -0.000000000-15.954363998     0.000050983  0.000000000 -0.062673765
  length of vectors
     5.978475334  6.016088680 16.031235961     0.192968837  0.192445466  0.062673785

VASP's OUTCAR for AlN, relaxed in r2SCAN+D3(BJ)
  FREE ENERGIE OF THE ION-ELECTRON SYSTEM (eV)
  ---------------------------------------------------
  free  energy   TOTEN  =       -38.95198759 eV
  energy  without entropy=      -38.95198759  energy(sigma->0) =      -38.95198759
 Edisp (eV)   -0.51416
  in kB      -1.23724    -1.23724    -1.12344     0.00000     0.00000     0.00000
  external pressure =       -1.20 kB  Pullay stress =        0.00 kB
 VOLUME and BASIS-vectors are now :
 -----------------------------------------------------------------------------
  energy-cutoff  :      600.00
  volume of cell :       41.14
      direct lattice vectors                 reciprocal lattice vectors
     3.095650846 -0.000000000  0.000000000     0.323033846  0.186503678 -0.000000000
    -1.547825423  2.680912274  0.000000000     0.000000000  0.373007356 -0.000000000
     0.000000000  0.000000000  4.957086021    -0.000000000 -0.000000000  0.201731420
  length of vectors
     3.095650846  3.095650846  4.957086021     0.373007356  0.373007356  0.201731420

VASP's OUTCAR for AlN, relaxed in r2SCAN+D4
  FREE ENERGIE OF THE ION-ELECTRON SYSTEM (eV)
  ---------------------------------------------------
  free  energy   TOTEN  =       -38.90458337 eV
  energy  without entropy=      -38.90458337  energy(sigma->0) =      -38.90458337
  Edisp (eV):   -0.46601
  in kB      -1.36719    -1.36719    -1.21785     0.00000     0.00000    -0.00000
  external pressure =       -1.32 kB  Pullay stress =        0.00 kB
 VOLUME and BASIS-vectors are now :
 -----------------------------------------------------------------------------
  energy-cutoff  :      600.00
  volume of cell :       41.20
      direct lattice vectors                 reciprocal lattice vectors
     3.097019569 -0.000000000  0.000000000     0.322891082  0.186421253 -0.000000000
    -1.548509784  2.682097623  0.000000000     0.000000000  0.372842506 -0.000000000
     0.000000000  0.000000000  4.959807926    -0.000000000 -0.000000000  0.201620711
  length of vectors
     3.097019569  3.097019569  4.959807926     0.372842506  0.372842506  0.201620711

VASP's OUTCAR for AlN, relaxed in r2SCAN+rVV10
  FREE ENERGIE OF THE ION-ELECTRON SYSTEM (eV)
  ---------------------------------------------------
  free  energy   TOTEN  =       -38.05495374 eV
  energy  without entropy=      -38.05495374  energy(sigma->0) =      -38.05495374
  in kB      -1.84870    -1.84870    -0.79794    -0.00000     0.00000     0.00000
  external pressure =       -1.50 kB  Pullay stress =        0.00 kB
 VOLUME and BASIS-vectors are now :
 -----------------------------------------------------------------------------
  energy-cutoff  :      600.00
  volume of cell :       41.40
      direct lattice vectors                 reciprocal lattice vectors
     3.102041973 -0.000000000  0.000000000     0.322368301  0.186119425 -0.000000000
    -1.551020986  2.686447152  0.000000000     0.000000000  0.372238851 -0.000000000
     0.000000000  0.000000000  4.967790000    -0.000000000 -0.000000000  0.201296754
  length of vectors
     3.102041973  3.102041973  4.967790000     0.372238851  0.372238851  0.201296754

VASP's OUTCAR for K2S, relaxed in r2SCAN+D3(BJ)
  FREE ENERGIE OF THE ION-ELECTRON SYSTEM (eV)
  ---------------------------------------------------
  free  energy   TOTEN  =       -29.03658146 eV
  energy  without entropy=      -29.03658146  energy(sigma->0) =      -29.03658146
 Edisp (eV)   -0.31483
  in kB      -0.11914    -0.11914    -0.11914     0.00000    -0.00000    -0.00000
  external pressure =       -0.12 kB  Pullay stress =        0.00 kB
 VOLUME and BASIS-vectors are now :
 -----------------------------------------------------------------------------
  energy-cutoff  :      600.00
  volume of cell :       98.80
      direct lattice vectors                 reciprocal lattice vectors
    -0.000000000  3.669195606  3.669195606    -0.136269650  0.136269650  0.136269650
     3.669195606 -0.000000000  3.669195606     0.136269650 -0.136269650  0.136269650
     3.669195606  3.669195606  0.000000000     0.136269650  0.136269650 -0.136269650
  length of vectors
     5.189026188  5.189026188  5.189026188     0.236025957  0.236025957  0.236025957

VASP's OUTCAR for K2S, relaxed in r2SCAN+D4
  FREE ENERGIE OF THE ION-ELECTRON SYSTEM (eV)
  ---------------------------------------------------
  free  energy   TOTEN  =       -28.83663050 eV
  energy  without entropy=      -28.83663050  energy(sigma->0) =      -28.83663050
  Edisp (eV):   -0.11127
  in kB      -0.08021    -0.08021    -0.08021     0.00000     0.00000     0.00000
  external pressure =       -0.08 kB  Pullay stress =        0.00 kB
 VOLUME and BASIS-vectors are now :
 -----------------------------------------------------------------------------
  energy-cutoff  :      600.00
  volume of cell :      100.36
      direct lattice vectors                 reciprocal lattice vectors
     0.000000000  3.688413522  3.688413522    -0.135559637  0.135559637  0.135559637
     3.688413522  0.000000000  3.688413522     0.135559637 -0.135559637  0.135559637
     3.688413522  3.688413522  0.000000000     0.135559637  0.135559637 -0.135559637
  length of vectors
     5.216204427  5.216204427  5.216204427     0.234796180  0.234796180  0.234796180

VASP's OUTCAR for K2S, relaxed in r2SCAN+rVV10
  FREE ENERGIE OF THE ION-ELECTRON SYSTEM (eV)
  ---------------------------------------------------
  free  energy   TOTEN  =       -27.95793776 eV
  energy  without entropy=      -27.95793776  energy(sigma->0) =      -27.95793776
  in kB      -0.08593    -0.08593    -0.08593     0.00000     0.00000     0.00000
  external pressure =       -0.09 kB  Pullay stress =        0.00 kB
 VOLUME and BASIS-vectors are now :
 -----------------------------------------------------------------------------
  energy-cutoff  :      600.00
  volume of cell :       99.40
      direct lattice vectors                 reciprocal lattice vectors
    -0.000000000  3.676668343  3.676668343    -0.135992685  0.135992685  0.135992685
     3.676668343 -0.000000000  3.676668343     0.135992685 -0.135992685  0.135992685
     3.676668343  3.676668343  0.000000000     0.135992685  0.135992685 -0.135992685
  length of vectors
     5.199594235  5.199594235  5.199594235     0.235546240  0.235546240  0.235546240

VASP's OUTCAR for TiN, relaxed in r2SCAN+D3(BJ)
  FREE ENERGIE OF THE ION-ELECTRON SYSTEM (eV)
  ---------------------------------------------------
  free  energy   TOTEN  =       -28.72833835 eV
  energy  without entropy=      -28.72351797  energy(sigma->0) =      -28.72592816
 Edisp (eV)   -0.45249
  in kB     -16.38819   -16.38819   -16.38819     0.00000    -0.00000     0.00000
  external pressure =      -16.39 kB  Pullay stress =        0.00 kB
 VOLUME and BASIS-vectors are now :
 -----------------------------------------------------------------------------
  energy-cutoff  :      600.00
  volume of cell :       18.69
      direct lattice vectors                 reciprocal lattice vectors
     0.000000000  2.106409460  2.106409460    -0.237370753  0.237370753  0.237370753
     2.106409460 -0.000000000  2.106409460     0.237370753 -0.237370753  0.237370753
     2.106409460  2.106409460  0.000000000     0.237370753  0.237370753 -0.237370753
  length of vectors
     2.978912826  2.978912826  2.978912826     0.411138205  0.411138205  0.411138205

VASP's OUTCAR for TiN, relaxed in r2SCAN+D4
  FREE ENERGIE OF THE ION-ELECTRON SYSTEM (eV)
  ---------------------------------------------------
  free  energy   TOTEN  =       -28.52709938 eV
  energy  without entropy=      -28.52225489  energy(sigma->0) =      -28.52467714
  Edisp (eV):   -0.24968
  in kB     -17.09091   -17.09091   -17.09091    -0.00000     0.00000     0.00000
  external pressure =      -17.09 kB  Pullay stress =        0.00 kB
 VOLUME and BASIS-vectors are now :
 -----------------------------------------------------------------------------
  energy-cutoff  :      600.00
  volume of cell :       18.77
      direct lattice vectors                 reciprocal lattice vectors
    -0.000000000  2.109351583  2.109351583    -0.237039668  0.237039668  0.237039668
     2.109351583  0.000000000  2.109351583     0.237039668 -0.237039668  0.237039668
     2.109351583  2.109351583 -0.000000000     0.237039668  0.237039668 -0.237039668
  length of vectors
     2.983073617  2.983073617  2.983073617     0.410564749  0.410564749  0.410564749

VASP's OUTCAR for TiN, relaxed in r2SCAN+rVV10
  FREE ENERGIE OF THE ION-ELECTRON SYSTEM (eV)
  ---------------------------------------------------
  free  energy   TOTEN  =       -27.94871780 eV
  energy  without entropy=      -27.94385656  energy(sigma->0) =      -27.94628718
  in kB     -18.36899   -18.36899   -18.36899    -0.00000    -0.00000     0.00000
  external pressure =      -18.37 kB  Pullay stress =        0.00 kB
 VOLUME and BASIS-vectors are now :
 -----------------------------------------------------------------------------
  energy-cutoff  :      600.00
  volume of cell :       18.85
      direct lattice vectors                 reciprocal lattice vectors
     0.000000000  2.112201688  2.112201688    -0.236719818  0.236719818  0.236719818
     2.112201688  0.000000000  2.112201688     0.236719818 -0.236719818  0.236719818
     2.112201688  2.112201688  0.000000000     0.236719818  0.236719818 -0.236719818
  length of vectors
     2.987104273  2.987104273  2.987104273     0.410010753  0.410010753  0.410010753

VASP's OUTCAR for N, relaxed in r2SCAN+D3(BJ)
  FREE ENERGIE OF THE ION-ELECTRON SYSTEM (eV)
  ---------------------------------------------------
  free  energy   TOTEN  =       -73.94668348 eV
  energy  without entropy=      -73.94668348  energy(sigma->0) =      -73.94668348
 Edisp (eV)   -0.24832
  in kB      -2.18347    -2.18347    -2.18347     0.00000    -0.00000     0.00000
  external pressure =       -2.18 kB  Pullay stress =        0.00 kB
 VOLUME and BASIS-vectors are now :
 -----------------------------------------------------------------------------
  energy-cutoff  :      600.00
  volume of cell :      171.89
      direct lattice vectors                 reciprocal lattice vectors
     5.560116637 -0.000000000  0.000000000     0.179852342  0.000000000  0.000000000
     0.000000000  5.560116637  0.000000000     0.000000000  0.179852342 -0.000000000
     0.000000000  0.000000000  5.560116637    -0.000000000  0.000000000  0.179852342
  length of vectors
     5.560116637  5.560116637  5.560116637     0.179852342  0.179852342  0.179852342

VASP's OUTCAR for N, relaxed in r2SCAN+D4
  FREE ENERGIE OF THE ION-ELECTRON SYSTEM (eV)
  ---------------------------------------------------
  free  energy   TOTEN  =       -73.90171322 eV
  energy  without entropy=      -73.90171322  energy(sigma->0) =      -73.90171322
  Edisp (eV):   -0.19779
  in kB      -2.18613    -2.18613    -2.18613    -0.00000     0.00000     0.00000
  external pressure =       -2.19 kB  Pullay stress =        0.00 kB
 VOLUME and BASIS-vectors are now :
 -----------------------------------------------------------------------------
  energy-cutoff  :      600.00
  volume of cell :      176.00
      direct lattice vectors                 reciprocal lattice vectors
     5.604030696 -0.000000000  0.000000000     0.178442991  0.000000000  0.000000000
     0.000000000  5.604030696  0.000000000     0.000000000  0.178442991 -0.000000000
     0.000000000  0.000000000  5.604030696    -0.000000000  0.000000000  0.178442991
  length of vectors
     5.604030696  5.604030696  5.604030696     0.178442991  0.178442991  0.178442991

VASP's OUTCAR for N, relaxed in r2SCAN+rVV10
  FREE ENERGIE OF THE ION-ELECTRON SYSTEM (eV)
  ---------------------------------------------------
  free  energy   TOTEN  =       -72.20077157 eV
  energy  without entropy=      -72.20077157  energy(sigma->0) =      -72.20077157
  in kB      -2.62127    -2.62127    -2.62127     0.00000     0.00000     0.00000
  external pressure =       -2.62 kB  Pullay stress =        0.00 kB
 VOLUME and BASIS-vectors are now :
 -----------------------------------------------------------------------------
  energy-cutoff  :      600.00
  volume of cell :      164.91
      direct lattice vectors                 reciprocal lattice vectors
     5.483805762  0.000000000  0.000000000     0.182355109  0.000000000  0.000000000
     0.000000000  5.483805762  0.000000000     0.000000000  0.182355109  0.000000000
     0.000000000  0.000000000  5.483805762     0.000000000  0.000000000  0.182355109
  length of vectors
     5.483805762  5.483805762  5.483805762     0.182355109  0.182355109  0.182355109

VASP's OUTCAR for N2 gas, relaxed in r2SCAN+D3(BJ)
  FREE ENERGIE OF THE ION-ELECTRON SYSTEM (eV)
  ---------------------------------------------------
  free  energy   TOTEN  =       -18.40192709 eV
  energy  without entropy=      -18.40192709  energy(sigma->0) =      -18.40192709
 Edisp (eV)   -0.00288
  in kB      -0.05950    -0.05936    -0.06456    -0.00127    -0.00200    -0.00215
  external pressure =       -0.06 kB  Pullay stress =        0.00 kB
 VOLUME and BASIS-vectors are now :
 -----------------------------------------------------------------------------
  energy-cutoff  :      600.00
  volume of cell :     1698.20
      direct lattice vectors                 reciprocal lattice vectors
    11.613060000 -0.000000000 -0.000000000     0.086109949 -0.000000000 -0.000000000
     0.000000000 11.961520000  0.000000000     0.000000000  0.083601415 -0.000000000
     0.000000000  0.000000000 12.225180000     0.000000000 -0.000000000  0.081798387
  length of vectors
    11.613060000 11.961520000 12.225180000     0.086109949  0.083601415  0.081798387

VASP's OUTCAR for N2 gas, relaxed in r2SCAN+D4
  FREE ENERGIE OF THE ION-ELECTRON SYSTEM (eV)
  ---------------------------------------------------
  free  energy   TOTEN  =       -18.40133878 eV
  energy  without entropy=      -18.40133878  energy(sigma->0) =      -18.40133878
  Edisp (eV):   -0.00229
  in kB      -0.05949    -0.05935    -0.06455    -0.00126    -0.00199    -0.00214
  external pressure =       -0.06 kB  Pullay stress =        0.00 kB
 VOLUME and BASIS-vectors are now :
 -----------------------------------------------------------------------------
  energy-cutoff  :      600.00
  volume of cell :     1698.20
      direct lattice vectors                 reciprocal lattice vectors
    11.613060000 -0.000000000 -0.000000000     0.086109949 -0.000000000 -0.000000000
     0.000000000 11.961520000  0.000000000     0.000000000  0.083601415 -0.000000000
     0.000000000  0.000000000 12.225180000     0.000000000 -0.000000000  0.081798387
  length of vectors
    11.613060000 11.961520000 12.225180000     0.086109949  0.083601415  0.081798387

VASP's OUTCAR for N2 gas, relaxed in r2SCAN+rVV10
  FREE ENERGIE OF THE ION-ELECTRON SYSTEM (eV)
  ---------------------------------------------------
  free  energy   TOTEN  =       -17.95789464 eV
  energy  without entropy=      -17.95789464  energy(sigma->0) =      -17.95789464
  in kB      -0.06270    -0.06341    -0.06802    -0.00662    -0.00754    -0.00724
  external pressure =       -0.06 kB  Pullay stress =        0.00 kB
 VOLUME and BASIS-vectors are now :
 -----------------------------------------------------------------------------
  energy-cutoff  :      600.00
  volume of cell :     1698.20
      direct lattice vectors                 reciprocal lattice vectors
    11.613060000 -0.000000000 -0.000000000     0.086109949 -0.000000000 -0.000000000
     0.000000000 11.961520000  0.000000000     0.000000000  0.083601415 -0.000000000
     0.000000000  0.000000000 12.225180000     0.000000000 -0.000000000  0.081798387
  length of vectors
    11.613060000 11.961520000 12.225180000     0.086109949  0.083601415  0.081798387
